# Optical properties: TiXeO3, polymorph S1

The nominal charges in TiXeO3 are Ti +4, Xe +2 and O -2.

Optical properties of TiXeO3 in polymorph S1
Structure: S1 (P1), 60 atoms
Spins: collinear, with opposed sublattices, the lowest order found in this cell; U − J: none
Method: independent electrons in r²SCAN+rVV10, shifted by 1.48 eV to HSE06's gap
Left out: excitons, local fields (not in the ±; a field response has them), transitions that need a phonon, spin–orbit coupling in the spectrum, bands over 26 eV up, transitions within an open shell
Not converged: absorption just above the edge, and so its onset and a film's efficiency



VASP, diagonal of the static dielectric tensor before the shift (principal values and birefringence use the whole tensor)
     E(ev)        X           Y           Z
    0.000000    3.089847    3.563639    2.909611

VASP, HSE06's levels at the band edges (eV)
 spin component 2
 k-point     1 :       0.0000    0.0000    0.0000
  band No.  band energies     occupation
    227      -2.1397      1.00000
    228      -2.1090      1.00000
    229       1.6843      0.00000
    230       1.9144      0.00000

Direct transitions in r²SCAN+rVV10, with oscillator strengths f along x, y, z
lowest: 2.310 eV at Γ in spin 1, (O p 95%) → (Ti d 98%), f = 0.0000, 0.0000, 0.0000
no single one among the 20 lowest at each point (from at most the 11 highest filled bands to at most the 7 lowest empty ones) has f ≥ 0.05

First and highest prominent peaks of the mean ε₂ below 14 eV
5.88 eV: 2.10, O p → Ti d 51% and Xe p → Ti d 30%
6.62 eV: 3.46, O p → Ti d 69% and Xe p → Ti d 9%
11.18 eV: 3.76, Xe p → Xe d 25% and O p → Ti d 17%

Gap within each spin, in r²SCAN and in HSE06, both at 500 eV on a 2×2×1 mesh plus the band edges' points, with no rVV10 (eV)
spin 1: 2.32, 3.79
spin 2: 2.36, 3.79

Highest prominent peak of the loss function below 25 eV
24.5 eV: 1.46
the last 2 eV aren't reliable (no local fields, and the bands are running out); highest peak before them, 17.4 eV: 1.01

Colour of daylight after 10 µm (CIELAB)
after the shift: L* 100, a* 0, b* 0
with no shift: L* 99, a* -4, b* 11

Values (± is the change between k-meshes, and at least the last digit; the spectrum's two meshes share their count along a₃)
Gap in r²SCAN+rVV10 (eV): 2.31
Gap in HSE06 (eV): 3.79 ± 0.02
Least direct gap after the shift (eV): 3.79 ± 0.02
Mean electronic permittivity after the shift: 2.85 ± 0.01
Most that the missing bands could add to it, by the sum rule: 0.25
Mean permittivity with no shift: 3.19
Mean index at 589 nm: 1.718 ± 0.002
Birefringence at 589 nm without local fields: 0.163 ± 0.001
Abbe number: 32 ± 1
Energy at which absorption first reaches 1 per µm (eV): 4.75 ± 0.04
Absorption 0.5 eV above the least direct gap (1/µm): 0.0 ± 0.1
Ideal solar efficiency of a 500 nm film (%): 0.0 ± 0.1
Solar limit of a perfect absorber with the same gap (%): 0.3 ± 0.1





Limits
The gap is the least among these few k-points, so a denser mesh can find a narrower one. Its error bar from the k-mesh isn't recalculated, and the first calculation's spectra keep their own shift. Spin–orbit coupling is left out.

Wall time and hardware
r²SCAN+rVV10, self-consistent (for the spectrum), in VASP at 600 eV, 60 atoms of S1 (P1), 4 k-points, 285 bands: 1062 s on 60 CPU cores (AMD EPYC)
r²SCAN+rVV10, dielectric function at the held density (for the spectrum), in VASP at 600 eV, 60 atoms of S1 (P1), 4 k-points, 660 bands: 596 s on 60 CPU cores (AMD EPYC)
r²SCAN+rVV10, dielectric function at the held density (for the spectrum), in VASP at 600 eV, 60 atoms of S1 (P1), 5 k-points, 660 bands: 734 s on 60 CPU cores (AMD EPYC)
r²SCAN+rVV10, dipoles at single k-points at the held density (for the spectrum), in VASP at 600 eV, 60 atoms of S1 (P1), 2 k-points, 300 bands: 609 s on 60 CPU cores (AMD EPYC)
r²SCAN, self-consistent (for HSE06's gap), in VASP at 500 eV, 60 atoms of S1 (P1), 4 k-points, 285 bands: 2286 s on 30 CPU cores (AMD EPYC)
r²SCAN, continued with the band edges' points (for HSE06's gap), in VASP at 500 eV, 60 atoms of S1 (P1), 5 k-points, 285 bands: 654 s on 30 CPU cores (AMD EPYC)
HSE06, self-consistent from converged r²SCAN orbitals (for HSE06's gap), in VASP at 500 eV, 60 atoms of S1 (P1), 5 k-points, 300 bands: 6470 s on 30 CPU cores (AMD EPYC)
r²SCAN, self-consistent (for the error bar of HSE06's gap), in VASP at 500 eV, 60 atoms of S1 (P1), 2 k-points, 282 bands: 2472 s on 16 CPU cores (Intel(R) Xeon(R) Processor @ 2.80GHz)
r²SCAN, continued with the band edges' points (for the error bar of HSE06's gap), in VASP at 500 eV, 60 atoms of S1 (P1), 3 k-points, 284 bands: 1423 s on 16 CPU cores (Intel(R) Xeon(R) Processor @ 2.80GHz)
HSE06, self-consistent from converged r²SCAN orbitals (for the error bar of HSE06's gap), in VASP at 500 eV, 60 atoms of S1 (P1), 3 k-points, 288 bands: 6476 s on 16 CPU cores (Intel(R) Xeon(R) Processor @ 2.80GHz)

Further known sources of error: the limited number of empty bands; the electrons' incomplete convergence.
